# Searches of neighbouring compositions: CeV3SbF20

DFT here is VASP in r²SCAN+rVV10. “The potential” is a learned interatomic potential.

CeSb2F14, as DFT relaxed it:
P-1; a 5.994, b 7.621, c 10.430, α 81.5, β 81.9, γ 89.8
Ce 2i 0.750 0.715 0.999
Sb 2i 0.178 0.678 0.290
Sb 2i 0.321 0.796 0.708
F 2i 0.580 0.777 0.592
F 2i 0.384 0.604 0.403
F 2i 0.511 0.813 0.846
F 2i 0.435 0.750 0.151
F 2i 0.115 0.773 0.594
F 2i 0.176 0.916 0.315
F 2i 0.323 0.044 0.683
F 2i 0.305 0.549 0.779
F 2i 0.064 0.813 0.847
F 1e 0.500 0.500 0.000
F 2i 0.251 0.024 0.000
F 2i 0.086 0.389 0.598
F 2i 0.010 0.248 0.849
F 2i 0.805 0.541 0.781
F 1c 0.000 0.500 0.000
Ce has 7 F at 2.00–2.33 Å; Sb has 6 F at 1.85–1.98 Å.

The relaxation of CeSb2F14 on the coarser k-mesh, printed by the script:
step   energy/eV  volume/Å³  force/(eV/Å)  pressure/GPa  cycles
   1  -339.78027    471.085         0.641         3.246      34
   2  -339.78026    471.085         0.644         3.351      38
   3  -339.77334    461.725        0.6592         3.877      16
   4  -339.94893    466.551        0.0819          0.29      26
   5  -339.94617    465.844        0.0433        -0.058      16
   6  -339.95212    466.413        0.0147        -0.013      15

VASP's OSZICAR for CeSb2F14, on the final 4×3×3 k-mesh:
       N       E                     dE             d eps       ncg     rms          rms(c)
DAV:   1    -0.345302477878E+03   -0.34530E+03   -0.27075E+01 12510   0.716E+01    0.354E+01
DAV:   2    -0.344615180428E+03    0.68730E+00   -0.14514E+01 12168   0.619E+01    0.159E+01
DAV:   3    -0.342160859112E+03    0.24543E+01   -0.48826E+00 13158   0.177E+01    0.201E+01
DAV:   4    -0.342178750178E+03   -0.17891E-01   -0.11140E+00 13464   0.741E+00    0.211E+01
DAV:   5    -0.342185622172E+03   -0.68720E-02   -0.11204E-01 13527   0.207E+00    0.213E+01
DAV:   6    -0.342475737603E+03   -0.29012E+00   -0.33424E-02 13302   0.235E+00    0.223E+01
DAV:   7    -0.340037499548E+03    0.24382E+01   -0.29316E+00 11448   0.283E+01    0.227E+01
DAV:   8    -0.340254867414E+03   -0.21737E+00   -0.27606E+00 12834   0.916E+00    0.157E+01
DAV:   9    -0.340098928326E+03    0.15594E+00   -0.43584E-01 13662   0.716E+00    0.146E+01
DAV:  10    -0.340042809856E+03    0.56118E-01   -0.11165E-01 12717   0.325E+00    0.167E+01
DAV:  11    -0.339993521870E+03    0.49288E-01   -0.11554E-01 13239   0.350E+00    0.132E+01
DAV:  12    -0.339971127376E+03    0.22394E-01   -0.15600E-01 13374   0.282E+00    0.113E+01
DAV:  13    -0.339975581098E+03   -0.44537E-02   -0.62419E-02 13554   0.251E+00    0.891E+00
DAV:  14    -0.339975983119E+03   -0.40202E-03   -0.24011E-02 13500   0.196E+00    0.903E+00
DAV:  15    -0.339995122089E+03   -0.19139E-01   -0.47354E-02 13563   0.159E+00    0.885E+00
DAV:  16    -0.340002745685E+03   -0.76236E-02   -0.85232E-03 13464   0.545E-01    0.864E+00
DAV:  17    -0.340008351769E+03   -0.56061E-02   -0.22778E-03 13122   0.330E-01    0.862E+00
DAV:  18    -0.340009088807E+03   -0.73704E-03   -0.69886E-04 11817   0.255E-01    0.828E+00
DAV:  19    -0.340010826442E+03   -0.17376E-02   -0.12490E-03 12123   0.252E-01    0.825E+00
DAV:  20    -0.340007759380E+03    0.30671E-02   -0.25544E-04 11232   0.196E-01    0.817E+00
DAV:  21    -0.339980645287E+03    0.27114E-01   -0.10503E-02 10962   0.157E+00    0.783E+00
DAV:  22    -0.339971297638E+03    0.93476E-02   -0.34957E-02 13221   0.101E+00    0.854E+00
DAV:  23    -0.339969461420E+03    0.18362E-02   -0.39523E-03 13509   0.402E-01    0.907E+00
DAV:  24    -0.339969096119E+03    0.36530E-03   -0.73718E-04 13149   0.186E-01    0.931E+00
DAV:  25    -0.339967550685E+03    0.15454E-02   -0.10752E-03 12519   0.304E-01    0.102E+01
DAV:  26    -0.339963204494E+03    0.43462E-02   -0.33360E-03 12411   0.618E-01    0.107E+01
DAV:  27    -0.339961388288E+03    0.18162E-02   -0.32677E-03 13563   0.347E-01    0.103E+01
DAV:  28    -0.339959886127E+03    0.15022E-02   -0.55364E-04 11547   0.238E-01    0.899E+00
DAV:  29    -0.339956924314E+03    0.29618E-02   -0.40211E-03 11592   0.582E-01    0.596E+00
DAV:  30    -0.339955904855E+03    0.10195E-02   -0.29389E-03 12402   0.440E-01    0.397E+00
DAV:  31    -0.339955688688E+03    0.21617E-03   -0.10231E-03 13005   0.226E-01    0.256E+00
DAV:  32    -0.339955534683E+03    0.15401E-03   -0.32384E-04 11952   0.154E-01    0.158E+00
DAV:  33    -0.339955487433E+03    0.47250E-04   -0.16298E-04 11205   0.122E-01    0.777E-01
DAV:  34    -0.339955483660E+03    0.37733E-05   -0.13614E-04 11286   0.891E-02    0.285E-01
DAV:  35    -0.339955459652E+03    0.24008E-04   -0.68585E-05  8037   0.107E-01    0.112E-01
DAV:  36    -0.339955466040E+03   -0.63880E-05   -0.12757E-05  4923   0.459E-02
   1 F= -.33995547E+03 E0= -.33995547E+03  d E =-.102704E-24

V2SbF12, as DFT relaxed it:
P-1; a 4.919, b 5.326, c 7.346, α 81.9, β 89.3, γ 89.9
V 1a 0.000 0.000 0.000
V 1e 0.500 0.500 0.000
Sb 1h 0.500 0.500 0.500
F 2i 0.125 0.983 0.220
F 2i 0.345 0.480 0.253
F 2i 0.192 0.316 0.934
F 2i 0.358 0.182 0.591
F 2i 0.185 0.653 0.578
F 2i 0.687 0.187 0.067
V has 6 F at 1.72–1.99 Å; Sb has 6 F at 1.87–1.99 Å.

The relaxation of V2SbF12 on the coarser k-mesh, printed by the script:
step   energy/eV  volume/Å³  force/(eV/Å)  pressure/GPa  cycles
   1  -134.09656    195.445        0.6106         1.868      27
   2  -134.10718     191.56        0.6182         2.153      14
   3  -134.14193    190.736        0.0786         0.271      18
   4  -134.13602    191.044        0.1383        -0.535      14
   5  -134.14618    190.849        0.0269         0.092      15
   6  -134.14449    190.284        0.0398         0.029      15
   7   -134.1465    190.641        0.0164         0.105      14
   8   -134.1455    190.288        0.0279         0.058      13
   9  -134.14689    190.523        0.0076         0.046      13

VASP's OSZICAR for V2SbF12, on the final 5×5×3 k-mesh:
       N       E                     dE             d eps       ncg     rms          rms(c)
DAV:   1     0.291395653383E+04    0.29140E+04   -0.58008E+04 20616   0.978E+03
DAV:   2     0.585461191692E+03   -0.23285E+04   -0.21428E+04 24143   0.226E+03
DAV:   3    -0.905064288864E+02   -0.67597E+03   -0.64186E+03 25065   0.748E+02
DAV:   4    -0.193933650448E+03   -0.10343E+03   -0.99926E+02 24706   0.291E+02
DAV:   5    -0.205117263419E+03   -0.11184E+02   -0.10929E+02 25176   0.966E+01
DAV:   6    -0.206256295409E+03   -0.11390E+01   -0.11109E+01 23664   0.297E+01    0.422E+01
DAV:   7    -0.136214511704E+03    0.70042E+02   -0.45307E+01 23200   0.977E+01    0.299E+01
DAV:   8    -0.135732260187E+03    0.48225E+00   -0.10767E+01 24272   0.765E+01    0.305E+01
DAV:   9    -0.133249723228E+03    0.24825E+01   -0.37595E+00 24568   0.380E+01    0.206E+01
DAV:  10    -0.133619958565E+03   -0.37024E+00   -0.11690E+00 24912   0.227E+01    0.158E+01
DAV:  11    -0.133999640760E+03   -0.37968E+00   -0.11627E+00 24464   0.249E+01    0.738E+00
DAV:  12    -0.133992805251E+03    0.68355E-02   -0.49408E-01 25232   0.131E+01    0.336E+00
DAV:  13    -0.134133591827E+03   -0.14079E+00   -0.12277E-01 24144   0.838E+00    0.167E+00
DAV:  14    -0.134150785188E+03   -0.17193E-01   -0.50255E-02 24552   0.364E+00    0.836E-01
DAV:  15    -0.134144231109E+03    0.65541E-02   -0.14274E-02 24544   0.262E+00    0.533E-01
DAV:  16    -0.134145656837E+03   -0.14257E-02   -0.36806E-03 25112   0.811E-01    0.210E-01
DAV:  17    -0.134146119275E+03   -0.46244E-03   -0.49846E-04 24272   0.310E-01    0.152E-01
DAV:  18    -0.134146376532E+03   -0.25726E-03   -0.37914E-04 23272   0.312E-01    0.132E-01
DAV:  19    -0.134146512653E+03   -0.13612E-03   -0.15827E-04 23176   0.176E-01    0.750E-02
DAV:  20    -0.134146589386E+03   -0.76733E-04   -0.58918E-05 14192   0.103E-01    0.668E-02
DAV:  21    -0.134146713895E+03   -0.12451E-03   -0.23460E-04 21362   0.186E-01    0.620E-02
DAV:  22    -0.134146800415E+03   -0.86520E-04   -0.20083E-04 18960   0.146E-01    0.489E-02
DAV:  23    -0.134146861966E+03   -0.61552E-04   -0.24995E-04 21194   0.188E-01    0.460E-02
DAV:  24    -0.134146871916E+03   -0.99500E-05   -0.37600E-04 21504   0.205E-01    0.435E-02
DAV:  25    -0.134146927563E+03   -0.55647E-04   -0.57227E-05 16935   0.737E-02    0.223E-02
DAV:  26    -0.134146930738E+03   -0.31753E-05   -0.66887E-06 10624   0.473E-02
   1 F= -.13414693E+03 E0= -.13414693E+03  d E =-.338393E-34  mag=     2.9999

Ce2Sb3F21, as DFT relaxed it:
C2/m; a 13.717, b 8.356, c 7.399, α 90.0, β 103.9, γ 90.0
Ce 4h 0.000 0.273 0.500
Sb 4i 0.757 0.500 0.667
Sb 2a 0.000 0.000 0.000
F 4i 0.052 0.500 0.671
F 2c 0.000 0.000 0.500
F 8j 0.669 0.667 0.706
F 8j 0.991 0.835 0.817
F 4i 0.690 0.500 0.415
F 4i 0.827 0.500 0.915
F 8j 0.848 0.657 0.610
F 4i 0.361 0.500 0.966
Ce has 9 F at 2.28–2.61 Å; Sb has 6 F at 1.85–1.92 Å.

The relaxation of Ce2Sb3F21 on the coarser k-mesh, printed by the script:
step   energy/eV  volume/Å³  force/(eV/Å)  pressure/GPa  cycles
   1  -276.10567    412.737        0.6188         2.455      34
   2  -276.09565     421.04        0.5978         1.837      23
   3  -276.20807    409.811           0.1         0.326      24
   4  -276.20922    414.694        0.0476         -0.37      15
   5  -276.21084    411.627        0.0436         0.135      23
   6  -276.20632    407.385        0.0665         0.261      16
   7  -276.21208    409.369        0.0183         0.215      21
   8  -276.18667    419.583        0.1408        -0.546      25
   9  -276.21439    411.661        0.0335         0.094      25

VASP's OSZICAR for Ce2Sb3F21, on the final 3×4×4 k-mesh:
       N       E                     dE             d eps       ncg     rms          rms(c)
DAV:   1     0.423865241385E+04    0.42387E+04   -0.91939E+04 18760   0.121E+04
DAV:   2     0.147895474371E+04   -0.27597E+04   -0.24328E+04 17712   0.278E+03
DAV:   3     0.115799329065E+03   -0.13632E+04   -0.12537E+04 18180   0.748E+02
DAV:   4    -0.299594864035E+03   -0.41539E+03   -0.38441E+03 19016   0.391E+02
DAV:   5    -0.353281387368E+03   -0.53687E+02   -0.52666E+02 18928   0.134E+02
DAV:   6    -0.360095007755E+03   -0.68136E+01   -0.66605E+01 19040   0.574E+01    0.627E+01
DAV:   7    -0.279700246661E+03    0.80395E+02   -0.18693E+01 18024   0.156E+02    0.465E+01
DAV:   8    -0.276688613471E+03    0.30116E+01   -0.75868E+01 18920   0.212E+02    0.215E+01
DAV:   9    -0.277895796927E+03   -0.12072E+01   -0.12194E+01 17744   0.200E+01    0.283E+01
DAV:  10    -0.277264432032E+03    0.63136E+00   -0.14613E+00 19032   0.186E+01    0.371E+01
DAV:  11    -0.276037892911E+03    0.12265E+01   -0.25258E+00 18048   0.280E+01    0.267E+01
DAV:  12    -0.276152325590E+03   -0.11443E+00   -0.20274E+00 18528   0.129E+01    0.756E+00
DAV:  13    -0.276199179808E+03   -0.46854E-01   -0.18798E-01 18328   0.312E+00    0.639E+00
DAV:  14    -0.276199244548E+03   -0.64740E-04   -0.26197E-02 19024   0.133E+00    0.619E+00
DAV:  15    -0.276184914040E+03    0.14331E-01   -0.58223E-03 19016   0.695E-01    0.633E+00
DAV:  16    -0.276216935776E+03   -0.32022E-01   -0.36435E-02 18472   0.195E+00    0.741E+00
DAV:  17    -0.276248335361E+03   -0.31400E-01   -0.38787E-01 15968   0.235E+00    0.141E+01
DAV:  18    -0.276186517390E+03    0.61818E-01   -0.19304E-01 17680   0.316E+00    0.120E+01
DAV:  19    -0.276183524876E+03    0.29925E-02   -0.28719E-02 18248   0.170E+00    0.852E+00
DAV:  20    -0.276173463976E+03    0.10061E-01   -0.61928E-03 18536   0.577E-01    0.724E+00
DAV:  21    -0.276198785245E+03   -0.25321E-01   -0.23776E-01 16520   0.358E+00    0.982E-01
DAV:  22    -0.276207636491E+03   -0.88512E-02   -0.26789E-02 18184   0.142E+00    0.744E-01
DAV:  23    -0.276211411475E+03   -0.37750E-02   -0.79702E-03 17856   0.526E-01    0.872E-01
DAV:  24    -0.276213089472E+03   -0.16780E-02   -0.40783E-03 17112   0.417E-01    0.147E+00
DAV:  25    -0.276214113712E+03   -0.10242E-02   -0.72799E-03 17336   0.337E-01    0.882E-01
DAV:  26    -0.276214293145E+03   -0.17943E-03   -0.12066E-03 17064   0.222E-01    0.330E-01
DAV:  27    -0.276214355718E+03   -0.62573E-04   -0.34433E-04 15224   0.209E-01    0.319E-01
DAV:  28    -0.276214368040E+03   -0.12322E-04   -0.58017E-05 12152   0.864E-02    0.346E-01
DAV:  29    -0.276214372204E+03   -0.41639E-05   -0.47559E-05 12416   0.128E-01
   1 F= -.27621437E+03 E0= -.27621437E+03  d E =-.605189E-36  mag=     2.0000

VSb2F13, as DFT relaxed it:
P1; a 5.022, b 9.300, c 9.775, α 91.3, β 102.9, γ 93.4
V 0.824 0.268 0.464
V 0.854 0.262 0.098
Sb 0.696 0.479 0.778
Sb 0.310 0.974 0.511
Sb 0.440 0.551 0.221
Sb 0.261 0.979 0.988
F 0.131 0.373 0.485
F 0.148 0.818 0.583
F 0.075 0.082 0.840
F 0.511 0.048 0.686
F 0.402 0.352 0.793
F 0.772 0.324 0.649
F 0.038 0.562 0.769
F 0.582 0.118 0.989
F 0.378 0.845 0.876
F 0.907 0.356 0.931
F 0.513 0.581 0.629
F 0.659 0.601 0.925
F 0.021 0.101 0.545
F 0.240 0.624 0.058
F 0.942 0.880 0.013
F 0.091 0.948 0.329
F 0.475 0.924 0.158
F 0.126 0.410 0.211
F 0.554 0.395 0.107
F 0.304 0.660 0.347
F 0.459 0.156 0.438
F 0.610 0.887 0.471
F 0.802 0.201 0.274
F 0.769 0.653 0.228
F 0.614 0.437 0.378
F 0.161 0.145 0.105
V has 6 F at 1.75–2.04 Å; Sb has 6 F at 1.84–2.05 Å.

The relaxation of VSb2F13 on the coarser k-mesh, printed by the script:
step   energy/eV  volume/Å³  force/(eV/Å)  pressure/GPa  cycles
   1  -289.90983    453.477        0.6601         2.622       5
   2  -289.92425    444.467         0.678         2.993      18
   3  -290.05082    440.692        0.1832         0.088      23
   4  -290.07277    445.769        0.2089        -0.529      23
   5  -290.08067    444.527        0.1255         0.018      22
   6  -290.09019    442.414        0.0614         0.239      19
   7  -290.08862    443.087        0.0868        -0.039      21
   8  -290.09322    444.082        0.0446        -0.077      17
   9  -290.09394    443.852        0.0268        -0.003      15

VASP's OSZICAR for VSb2F13, on the final 5×3×3 k-mesh:
       N       E                     dE             d eps       ncg     rms          rms(c)
DAV:   1    -0.290094866603E+03   -0.29009E+03   -0.82210E-04 25976   0.213E-01    0.399E-02
DAV:   2    -0.290094869045E+03   -0.24420E-05   -0.37830E-05 16816   0.907E-02    0.329E-02
DAV:   3    -0.290094869201E+03   -0.15579E-06   -0.64349E-06 13456   0.441E-02    0.283E-02
DAV:   4    -0.290094870415E+03   -0.12145E-05   -0.41000E-06 12664   0.452E-02    0.156E-02
DAV:   5    -0.290094870959E+03   -0.54363E-06   -0.34382E-06 12072   0.369E-02
   1 F= -.29009487E+03 E0= -.29009487E+03  d E =-.384217E-07  mag=     4.0000

The lowest states of the two searches for Ce2Sb3F21, in the potential:
group  atoms  Å³/atom  meV/atom
C2/m      26    15.88       0.0
P-1       26    14.65      11.7
P1        26    16.95      22.6
P1        26    17.21      22.8
P-1       26    15.35      22.9
P-1       26    15.65      26.7
P1        52    15.19      28.0
P1        52    15.64      28.7
P-1       52    16.03      29.1
P-1       26    15.06      30.7
Cc        52    14.50      30.8
P1        26    15.10      31.1

The lowest of them:
C2/m; a 13.738, b 8.358, c 7.388, α 90.0, β 103.3, γ 90.0
Ce 4h 0.000 0.272 0.500
Sb 4i 0.757 0.500 0.664
Sb 2a 0.000 0.000 0.000
F 4i 0.053 0.500 0.668
F 2c 0.000 0.000 0.500
F 8j 0.668 0.664 0.699
F 8j 0.990 0.837 0.817
F 4i 0.695 0.500 0.414
F 4i 0.822 0.500 0.912
F 8j 0.848 0.655 0.614
F 4i 0.363 0.500 0.969
Ce has 9 F at 2.27–2.60 Å; Sb has 6 F at 1.84–1.90 Å.

The lowest of them:
P2/c; a 7.949, b 7.353, c 8.577, α 90.0, β 121.8, γ 90.0
Ce 4g 0.264 0.000 0.752
Sb 2c 0.000 0.500 0.500
F 4g 0.882 0.684 0.318
F 4g 0.189 0.324 0.153
F 4g 0.832 0.431 0.077
F 4g 0.098 0.958 0.924
F 4g 0.426 0.872 0.558
F 2f 0.500 0.179 0.750
Ce has 9 F at 2.30–2.75 Å; Sb has 6 F at 1.84–1.90 Å.

The lowest states of the two searches for CeSb2F14, in the potential:
group  atoms  Å³/atom  meV/atom
P-1       34    13.86       0.0
P1        51    15.45      12.3
P1        51    13.91      13.9
P1        51    13.94      13.9
P1        51    13.44      14.1
P1        51    14.39      14.9
P1        51    14.05      17.6
P1        51    14.15      18.0
P1        51    14.08      18.1
P1        34    14.36      18.2
P1        51    14.08      18.3
P1        34    14.11      18.7

The lowest of them:
P-1; a 6.010, b 7.675, c 10.438, α 81.3, β 81.9, γ 89.9
Ce 2i 0.750 0.709 0.999
Sb 2i 0.180 0.676 0.285
Sb 2i 0.320 0.794 0.713
F 2i 0.576 0.773 0.598
F 2i 0.381 0.602 0.398
F 2i 0.507 0.808 0.849
F 2i 0.435 0.745 0.149
F 2i 0.118 0.771 0.599
F 2i 0.176 0.909 0.310
F 2i 0.324 0.038 0.688
F 2i 0.303 0.551 0.784
F 2i 0.065 0.809 0.849
F 1e 0.500 0.500 0.000
F 2i 0.251 0.034 0.000
F 2i 0.081 0.392 0.604
F 2i 0.005 0.253 0.853
F 2i 0.803 0.540 0.785
F 1c 0.000 0.500 0.000
Ce has 7 F at 1.97–2.33 Å; Sb has 6 F at 1.83–1.96 Å.

The lowest of them:
C2/m; a 20.014, b 3.950, c 8.352, α 90.0, β 101.1, γ 90.0
Ce 4i 0.386 0.500 0.870
Ce 4i 0.205 0.000 0.665
V 4i 0.462 0.000 0.276
F 4i 0.365 0.500 0.574
F 4i 0.417 0.000 0.056
F 4i 0.283 0.000 0.495
F 4i 0.250 0.000 0.206
F 4i 0.126 0.500 0.665
F 4i 0.179 0.500 0.196
F 4i 0.039 0.000 0.715
F 4i 0.051 0.500 0.229
F 4i 0.170 0.000 0.893
F 2a 0.000 0.000 0.000
F 2d 0.000 0.500 0.500
Ce has 10 F at 2.15–2.68 Å; V has 6 F at 1.88–1.98 Å.

The lowest states of the two searches for VSb2F13, in the potential:
group  atoms  Å³/atom  meV/atom
P1        32    14.17       0.0
P1        32    13.54       1.4
P1        32    13.95       4.4
P1        32    13.94       4.4
P1        32    14.01       4.8
P1        32    14.01       4.8
P1        32    14.65       5.3
P-1       64    14.03       5.6
P1        32    15.54      13.5
P1        16    13.93      15.1
P1        32    15.59      15.3
P1        32    15.64      15.6

The lowest of them:
P1; a 5.083, b 9.339, c 9.838, α 92.1, β 103.3, γ 92.8
V 0.823 0.269 0.463
V 0.844 0.263 0.095
Sb 0.698 0.478 0.779
Sb 0.318 0.978 0.512
Sb 0.431 0.547 0.225
Sb 0.260 0.980 0.987
F 0.117 0.381 0.477
F 0.153 0.829 0.585
F 0.088 0.081 0.837
F 0.517 0.052 0.685
F 0.409 0.353 0.789
F 0.773 0.328 0.649
F 0.036 0.557 0.778
F 0.577 0.123 0.994
F 0.395 0.851 0.881
F 0.897 0.351 0.929
F 0.521 0.579 0.633
F 0.659 0.596 0.927
F 0.039 0.107 0.542
F 0.247 0.624 0.065
F 0.950 0.879 0.003
F 0.105 0.950 0.333
F 0.470 0.932 0.156
F 0.117 0.409 0.199
F 0.549 0.397 0.110
F 0.293 0.653 0.348
F 0.474 0.151 0.440
F 0.606 0.883 0.475
F 0.813 0.203 0.271
F 0.758 0.645 0.241
F 0.588 0.427 0.373
F 0.147 0.142 0.097
V has 6 F at 1.75–2.05 Å; Sb has 6 F at 1.82–2.04 Å.

The lowest states of the two searches for V2SbF12, in the potential:
group  atoms  Å³/atom  meV/atom
P-1       15    13.03       0.0
P-1       30    13.29       3.0
P-1       30    13.40       5.5
P-1       30    13.73       9.5
P1        15    13.59      22.2
P-1       30    12.74      24.9
P-1       30    13.00      27.9
P1        15    12.83      28.8
P-1       30    12.60      31.5
P1        15    12.87      32.3
P-1       30    12.59      32.6
P-1       30    12.63      33.0

The lowest of them:
P-1; a 5.013, b 5.350, c 7.364, α 81.8, β 88.6, γ 89.8
V 1a 0.000 0.000 0.000
V 1e 0.500 0.500 0.000
Sb 1h 0.500 0.500 0.500
F 2i 0.109 0.975 0.221
F 2i 0.358 0.476 0.256
F 2i 0.202 0.308 0.942
F 2i 0.368 0.184 0.591
F 2i 0.188 0.645 0.576
F 2i 0.696 0.195 0.062
V has 6 F at 1.71–1.99 Å; Sb has 6 F at 1.85–1.97 Å.
